# Thermal conductivity of the lattice: CaAlSClO, polymorph S302

The nominal charges in CaAlSClO are Ca +2, Al +3, S -2, Cl -1 and O -2.

Thermal conductivity of the lattice of polymorph S302, from three-phonon and isotope scattering in the learned potential (phono3py, relaxation times, with the terms between branches)
| T (K) | Mean over directions (W/(m K)) | Share from coherence between branches |
| --- | --- | --- |
| 100 | 7.96 | 2% |
| 200 | 3.96 | 7% |
| 300 | 2.85 | 13% |
| 600 | 1.74 | 26% |
| 900 | 1.36 | 37% |

At 300 K, in W/(m K)
| Mean | Error bar | Along a | Along b | Along c | Mean with 30 nm grains |
| --- | --- | --- | --- | --- | --- |
| 2.8 | ±0.5 | 2.32 | 2.65 | 3.95 | 2.02 |

Sources of the error bar of S302, added in quadrature
| Source | Arithmetic | Change (W/(m K)) |
| --- | --- | --- |
| Mesh, carried on to an endless one | (2.849 − 2.609)/(∛(396/128) − 1) | 0.525 |
| Range of the constants | 2.536 − 2.609 | −0.073 |

Diffusivity κ/C and effusivity √(κC) of S302, from the mean conductivity and the harmonic heat capacity
| T (K) | κ (W/(m K)) | C (MJ/(m³ K)) | Diffusivity (mm²/s) | Effusivity (W √s/(m² K)) |
| --- | --- | --- | --- | --- |
| 100 | 7.96 | 0.875 | 9.10 | 2640 |
| 300 | 2.85 | 1.71 | 1.67 | 2200 |
| 600 | 1.74 | 1.96 | 0.888 | 1840 |

The modes of S302 at 300 K, with medians weighted by the heat carried as particles
| Median frequency (THz) | Speed (km/s) | Lifetime (ps) | Mean free path (nm) |
| --- | --- | --- | --- |
| 2.2 | 2.63 | 3.6 | 9.5 |

Anharmonicity of S302
| T (K) | Width ÷ frequency, capped at 100%, mean by heat capacity | Heat capacity in overdamped modes | Anharmonic share of the rms force |
| --- | --- | --- | --- |
| 100 | 0.6% | 0.0% | 19% |
| 300 | 1.7% | 0.0% | 22% |
| 600 | 3.4% | 0.0% | 28% |

Limits and warnings
The bar is the mean's alone, and covers the mesh and the range of the third-order constants, but those constants weren't tested against DFT for S302. It doesn't cover the harmonic supercell's size, four-phonon scattering, the shift of frequencies with temperature or defects, which may matter more.
A mesh misses the longest sound waves, so these values may be too low by more than the bar, most of all when cold.
A screw axis or glide plane pairs bands on the zone's faces. Where the mesh has points there, their heat can be counted as coherence, so that share may be too high and the particle part too low. The total is hardly affected, but the figures for grains and free paths rest on the particle part.
For Cl in S302 41% of the rms force isn't harmonic at 600 K, so that element's motion is rough from there.
No separate long-range electric term is added to the phonons, so the splitting of longitudinal from transverse optical modes is missing at Γ and rough near it.
The values are for a perfect crystal, and assume that the phase survives at each temperature.

Wall time and hardware
The test of anharmonicity, the third-order constants and phono3py's three runs, in the learned potential, for S302 (20 atoms in the cell): 473 s on one H100 and 20 CPU cores, both shared with up to five other calculations.


The mesh misses the longest sound waves, which its part of the bar doesn't cover. In other structures that left the conductivity
  too low as a rule, most of all when cold.

